# A shear to the peak of the stress for S1: Li5H2NO2

Its self-consistent runs. A gap that is reported also takes in k-points off these meshes
| Program | Functional | Cutoff (eV) | Cell | Å³/atom | k-points | Energy (eV) | Band edges on its mesh (eV) | Pressure (GPa) | Largest force (eV/Å) |
| --- | --- | --- | --- | --- | --- | --- | --- | --- | --- |
| Our DFT code | r2scan+rvv10 | 500 | Li20O8N4H8 | 7.821 | 31 | −10347.90348 | 2.2155 6.7479 | −0.276 | 0.0019 |
| Our DFT code | r2scan+rvv10 | 500 | Li20O8N4H8 | 7.900 | 31 | −10347.88027 | 2.1766 6.6226 | −0.897 | 0.0010 |
| Our DFT code | r2scan+rvv10 | 500 | Li20O8N4H8 | 7.900 | 31 | −10347.87996 | 2.0854 6.6217 | −0.884 | 0.0015 |
| Our DFT code | r2scan+rvv10 | 500 | Li20O8N4H8 | 7.900 | 31 | −10347.89838 | 2.1299 6.5808 | −0.527 | 0.0011 |
| Our DFT code | r2scan+rvv10 | 500 | Li20O8N4H8 | 7.821 | 31 | −10347.89860 | 2.2159 6.7460 | −0.262 | 0.0026 |
| Our DFT code | r2scan+rvv10 | 500 | Li20O8N4H8 | 7.821 | 31 | −10347.90192 | 2.1945 6.7390 | −0.249 | 0.0008 |
| Our DFT code | r2scan+rvv10 | 500 | Li20O8N4H8 | 7.792 | 31 | −10347.90568 | 2.2516 6.7914 | 0.008 | 0.0019 |
| Our DFT code | r2scan+rvv10 | 500 | Li20O8N4H8 | 7.793 | 31 | −10347.90569 | 2.2509 6.7907 | 0.005 | 0.0017 |
| Our DFT code | r2scan+rvv10 | 500 | Li20O8N4H8 | 7.794 | 31 | −10347.90569 | 2.2497 6.7887 | −0.008 | 0.0027 |
| Our DFT code | r2scan+rvv10 | 500 | Li20O8N4H8 | 7.794 | 31 | −10347.90569 | 2.2503 6.7896 | −0.003 | 0.0015 |
| Our DFT code | r2scan+rvv10 | 500 | Li20O8N4H8 | 7.793 | 31 | −10347.90569 | 2.2508 6.7906 | 0.006 | 0.0016 |
| Our DFT code | r2scan+rvv10 | 500 | Li20O8N4H8 | 7.793 | 31 | −10347.90569 | 2.2504 6.7899 | 0.000 | 0.0014 |
| Our DFT code | r2scan+rvv10 | 500 | Li20O8N4H8 | 7.709 | 31 | −10347.84540 | 2.2757 6.8594 | 1.102 | 0.0002 |
| Our DFT code | r2scan+rvv10 | 500 | Li20O8N4H8 | 7.830 | 31 | −10347.86718 | 2.1335 6.6648 | 0.071 | 0.0019 |
| Our DFT code | r2scan+rvv10 | 500 | Li20O8N4H8 | 7.847 | 31 | −10347.86972 | 2.1072 6.6263 | 0.034 | 0.0009 |
| Our DFT code | r2scan+rvv10 | 500 | Li20O8N4H8 | 7.886 | 31 | −10347.87224 | 2.0564 6.5434 | −0.080 | 0.0011 |
| Our DFT code | r2scan+rvv10 | 500 | Li20O8N4H8 | 7.883 | 31 | −10347.87283 | 2.0568 6.5461 | −0.066 | 0.0013 |
| Our DFT code | r2scan+rvv10 | 500 | Li20O8N4H8 | 7.877 | 31 | −10347.87400 | 2.0584 6.5546 | −0.043 | 0.0009 |
| Our DFT code | r2scan+rvv10 | 500 | Li20O8N4H8 | 7.865 | 31 | −10347.87422 | 2.0669 6.5773 | 0.001 | 0.0012 |
| Our DFT code | r2scan+rvv10 | 500 | Li20O8N4H8 | 7.865 | 31 | −10347.87423 | 2.0676 6.5784 | −0.001 | 0.0017 |
| Our DFT code | r2scan+rvv10 | 500 | Li20O8N4H8 | 7.865 | 31 | −10347.87423 | 2.0672 6.5778 | −0.001 | 0.0004 |
| Our DFT code | r2scan+rvv10 | 500 | Li20O8N4H8 | 7.765 | 31 | −10347.89419 | 2.2728 6.8210 | 0.326 | 0.0022 |
| Our DFT code | r2scan+rvv10 | 500 | Li20O8N4H8 | 7.801 | 31 | −10347.89640 | 2.2308 6.7633 | 0.012 | 0.0007 |
| Our DFT code | r2scan+rvv10 | 500 | Li20O8N4H8 | 7.804 | 31 | −10347.89656 | 2.2253 6.7556 | 0.008 | 0.0009 |
| Our DFT code | r2scan+rvv10 | 500 | Li20O8N4H8 | 7.810 | 31 | −10347.89671 | 2.2139 6.7410 | −0.005 | 0.0004 |
| Our DFT code | r2scan+rvv10 | 500 | Li20O8N4H8 | 7.813 | 31 | −10347.89675 | 2.2077 6.7354 | −0.021 | 0.0016 |
| Our DFT code | r2scan+rvv10 | 500 | Li20O8N4H8 | 7.813 | 31 | −10347.89679 | 2.2036 6.7340 | −0.012 | 0.0015 |
| Our DFT code | r2scan+rvv10 | 500 | Li20O8N4H8 | 7.812 | 31 | −10347.89679 | 2.2039 6.7354 | −0.003 | 0.0007 |
| Our DFT code | r2scan+rvv10 | 500 | Li20O8N4H8 | 7.811 | 31 | −10347.89679 | 2.2045 6.7366 | 0.003 | 0.0028 |
| Our DFT code | r2scan+rvv10 | 500 | Li20O8N4H8 | 7.811 | 31 | −10347.89679 | 2.2043 6.7361 | −0.000 | 0.0022 |
| Our DFT code | r2scan+rvv10 | 500 | Li20O8N4H8 | 7.811 | 31 | −10347.89679 | 2.2043 6.7360 | −0.001 | 0.0008 |
| Our DFT code | r2scan+rvv10 | 500 | Li20O8N4H8 | 7.829 | 31 | −10347.88500 | 2.1492 6.6788 | 0.017 | 0.0004 |
| Our DFT code | r2scan+rvv10 | 500 | Li20O8N4H8 | 7.832 | 31 | −10347.88505 | 2.1448 6.6737 | −0.004 | 0.0011 |
| Our DFT code | r2scan+rvv10 | 500 | Li20O8N4H8 | 7.833 | 31 | −10347.88509 | 2.1408 6.6704 | 0.006 | 0.0015 |
| Our DFT code | r2scan+rvv10 | 500 | Li20O8N4H8 | 7.835 | 31 | −10347.88515 | 2.1336 6.6637 | −0.002 | 0.0011 |
| Our DFT code | r2scan+rvv10 | 500 | Li20O8N4H8 | 7.836 | 31 | −10347.88516 | 2.1331 6.6631 | −0.002 | 0.0020 |
| Our DFT code | r2scan+rvv10 | 500 | Li20O8N4H8 | 7.835 | 31 | −10347.88516 | 2.1336 6.6637 | 0.003 | 0.0015 |
| Our DFT code | r2scan+rvv10 | 500 | Li20O8N4H8 | 7.835 | 31 | −10347.88516 | 2.1335 6.6634 | 0.000 | 0.0018 |
| Our DFT code | r2scan+rvv10 | 500 | Li20O8N4H8 | 7.859 | 31 | −10347.87416 | 2.0736 6.5911 | 0.014 | 0.0014 |
| Our DFT code | r2scan+rvv10 | 500 | Li20O8N4H8 | 7.861 | 31 | −10347.87419 | 2.0721 6.5877 | 0.002 | 0.0006 |
| Our DFT code | r2scan+rvv10 | 500 | Li20O8N4H8 | 7.864 | 31 | −10347.87424 | 2.0702 6.5823 | −0.005 | 0.0014 |
| Our DFT code | r2scan+rvv10 | 500 | Li20O8N4H8 | 7.864 | 31 | −10347.87424 | 2.0693 6.5809 | −0.007 | 0.0011 |
| Our DFT code | r2scan+rvv10 | 500 | Li20O8N4H8 | 7.864 | 31 | −10347.87424 | 2.0685 6.5799 | −0.000 | 0.0007 |
| Our DFT code | r2scan+rvv10 | 500 | Li20O8N4H8 | 7.823 | 31 | −10347.89109 | 2.1698 6.7007 | −0.002 | 0.0015 |
| Our DFT code | r2scan+rvv10 | 500 | Li20O8N4H8 | 7.823 | 31 | −10347.89109 | 2.1699 6.7009 | 0.001 | 0.0009 |
| Our DFT code | r2scan+rvv10 | 500 | Li20O8N4H8 | 7.850 | 31 | −10347.87942 | 2.0957 6.6210 | 0.004 | 0.0012 |
| Our DFT code | r2scan+rvv10 | 500 | Li20O8N4H8 | 7.850 | 31 | −10347.87942 | 2.0955 6.6206 | 0.000 | 0.0013 |
